# A search for the first reaction for S492: V2CrGeF20

Its self-consistent runs, the preliminary ones and those for corrections included. Energies and band edges depend on the cutoff and k-points, and different programs and functionals share no zero
| Program | Functional | Cutoff (eV) | Cell | Å³/atom | k-points | Energy (eV) | Pressure (GPa) | Largest force (eV/Å) |
| --- | --- | --- | --- | --- | --- | --- | --- | --- |
| VASP | r2scan+rvv10 (spin) | 500 | Cr1F6 | 12.479 | 14 | −48.51208 |  | 0.2954 |
| VASP | r2scan+rvv10 | 600 | Cr1F6 | 11.982 | 10 | −48.53382 | 0.057 | 0.0140 |
| VASP | r2scan+rvv10 | 600 | Cr1F6 | 11.982 | 43 | −48.53563 | 0.140 | 0.0165 |
| VASP | r2scan+rvv10 (spin) | 500 | Ge2F8 | 12.204 | 14 | −74.95175 |  | 0.1596 |
| VASP | r2scan+rvv10 | 600 | Ge2F8 | 11.537 | 12 | −74.97482 | −0.029 | 0.0023 |
| VASP | r2scan+rvv10 | 600 | Ge2F8 | 11.537 | 42 | −74.97570 | −0.056 | 0.0019 |
| VASP | r2scan+rvv10 (spin) | 500 | V8F40 | 13.393 | 5 | −380.37592 |  | 0.5050 |
| VASP | r2scan+rvv10 | 600 | V8F40 | 12.885 | 4 | −380.45089 | 0.054 | 0.0057 |
| VASP | r2scan+rvv10 | 600 | V8F40 | 12.885 | 15 | −380.45302 | 0.030 | 0.0037 |
| VASP | r2scan+rvv10 (spin) | 500 | Ge1F4 | 15.865 | 8 | −37.29475 |  | 0.1978 |
| VASP | r2scan+rvv10 | 600 | Ge1F4 | 14.601 | 7 | −37.30975 | −0.040 | 0.0003 |
| VASP | r2scan+rvv10 | 600 | Ge1F4 | 14.601 | 20 | −37.30937 | −0.009 | 0.0012 |
| VASP | r2scan+rvv10 (spin) | 500 | Cr4F20 | 16.376 | 6 | −180.03906 |  | 0.3942 |
| VASP | r2scan+rvv10 (spin) | 600 | Cr4F20 | 13.470 | 6 | −180.38439 | −0.138 | 0.0290 |
| VASP | r2scan+rvv10 (spin) | 600 | Cr4F20 | 13.525 | 8 | −180.39368 | −0.007 | 0.0155 |
| VASP | r2scan+rvv10 (spin) | 600 | Cr4F20 | 13.525 | 30 | −180.38750 | 0.019 | 0.0121 |
| VASP | r2scan+rvv10 | 500 | Cr4F20 | 13.525 | 13 | −177.98580 |  | 0.4466 |
| VASP | r2scan+rvv10 (spin) | 500 | Cr4F20 | 13.525 | 13 | −180.40494 |  | 0.0390 |
| VASP | r2scan+rvv10 (spin) | 500 | Cr4F20 | 13.525 | 13 | −180.40953 |  | 0.0380 |
| VASP | r2scan+rvv10 (spin) | 500 | Cr4F20 | 13.525 | 13 | −180.39669 |  | 0.0412 |
| VASP | r2scan+rvv10 (spin) | 600 | Cr4F20 | 13.525 | 18 | −180.39191 | −0.033 | 0.0426 |
| VASP | r2scan+rvv10 (spin) | 500 | Cr4F20 | 16.376 | 15 | −180.04316 |  | 0.3944 |
| VASP | r2scan+rvv10 (spin) | 500 | Cr4F20 | 16.376 | 15 | −180.04954 |  | 0.3952 |
| VASP | r2scan+rvv10 (spin) | 500 | Cr4F20 | 16.376 | 15 | −180.04140 |  | 0.3994 |
| VASP | r2scan+rvv10 (spin) | 600 | Cr4F20 | 13.539 | 6 | −180.38398 | −0.079 | 0.0175 |
| VASP | r2scan+rvv10 (spin) | 600 | Cr4F20 | 13.576 | 8 | −180.38708 | −0.034 | 0.0060 |
| VASP | r2scan+rvv10 (spin) | 500 | O4F2 | 14.758 | 31 | −28.83843 |  | 0.2296 |
| VASP | r2scan+rvv10 | 600 | O4F2 | 12.356 | 26 | −28.93043 | −0.020 | 0.0296 |
| VASP | r2scan+rvv10 | 600 | O4F2 | 12.369 | 31 | −28.93084 | 0.003 | 0.0217 |
| VASP | r2scan+rvv10 | 600 | O4F2 | 12.369 | 158 | −28.93088 | −0.055 | 0.0207 |
| VASP | r2scan+rvv10 (spin) | 500 | Cr4F20 | 15.768 | 9 | −179.92646 |  | 0.3642 |
| VASP | r2scan+rvv10 (spin) | 600 | Cr4F20 | 13.444 | 9 | −180.25328 | −0.036 | 0.0380 |
| VASP | r2scan+rvv10 (spin) | 600 | Cr4F20 | 13.324 | 9 | −180.24861 | 0.068 | 0.0138 |
| VASP | r2scan+rvv10 (spin) | 600 | Cr4F20 | 13.324 | 23 | −180.24945 | 0.092 | 0.0129 |
| VASP | r2scan+rvv10 | 500 | Cr4F20 | 13.324 | 10 | −177.82679 |  | 0.4927 |
| VASP | r2scan+rvv10 (spin) | 500 | Cr4F20 | 13.324 | 10 | −180.25216 |  | 0.0418 |
| VASP | r2scan+rvv10 (spin) | 500 | Cr4F20 | 13.324 | 10 | −180.25640 |  | 0.0436 |
| VASP | r2scan+rvv10 (spin) | 500 | Cr4F20 | 13.324 | 10 | −180.25139 |  | 0.0395 |
| VASP | r2scan+rvv10 (spin) | 600 | Cr4F20 | 13.324 | 20 | −180.25329 | 0.065 | 0.0564 |
| VASP | r2scan+rvv10 (spin) | 500 | Cr4F20 | 15.768 | 16 | −179.91715 |  | 0.3643 |
| VASP | r2scan+rvv10 (spin) | 500 | Cr4F20 | 15.768 | 16 | −179.92578 |  | 0.3669 |
| VASP | r2scan+rvv10 (spin) | 500 | Cr4F20 | 15.768 | 16 | −179.91626 |  | 0.3671 |
| VASP | r2scan+rvv10 (spin) | 600 | Cr4F20 | 13.398 | 9 | −180.25794 | 0.025 | 0.0225 |
| VASP | r2scan+rvv10 (spin) | 600 | Cr4F20 | 13.368 | 9 | −180.25448 | −0.023 | 0.0078 |
